# Vibrations at the zone centre, in DFT: Fe3Si4Se12F, polymorph S4

The nominal charges in Fe3Si4Se12F are Fe +3, Si +4, Se -2 and F -1.

Settings, polymorph S4 of Fe3Si4Se12F
Our DFT code, 500 eV, 0 K, no spin–orbit coupling; structure and forces: r²SCAN+rVV10 with a Hubbard U of 4.96 eV on Fe
U of 4.96 eV on Fe: the same as in the magnetic calculations, where it is calculated by linear response
occupations: Gaussian smearing of 0.05 eV; no gap in r²SCAN+rVV10+U on the 10×6×2 k-mesh
collinear spins, 4.0 μB in the cell: opposed moments (2 Fe up, 1 Fe down); started from the lowest order of the magnetic calculations and ended in another
error bars cover: k-mesh, cutoff, step and force noise; never the functional's error or temperature
not calculated: wave vectors other than Γ, anharmonicity
in the relaxation for these runs one Se atom moved by 0.83 Å, the most of any, so the results are of a somewhat different structure from the one that they started from

Optical modes at Γ, polymorph S4 of Fe3Si4Se12F: Cm, 20 atoms, 24.93 Å³/atom
modes: 57; imaginary: 0; noise floor of the force constants, for the lowest mode: 3 cm⁻¹
total energy at rest: -4127.1805 eV/atom, comparable only within one build of our DFT code and one U
Raman active: 38A′ + 19A″; infrared active: 38A′ + 19A″; silent: none
mode  cm⁻¹         symmetry  kinetic energy; motion
1     14.9 ± 0.2   A″        Se 81%
2     18.3         A′        Se 80%
56    519.5        A′        Si 86%; stretches Si–Se
57    874.3 ± 5.9  A′        F 57%, Si 43%; stretches Si–F

Wall time and hardware
Our DFT code, r²SCAN+rVV10+U with spin, the search for a lower electronic state: 20 atoms (Cm at rest), 5×3×1 k-points, 500 eV, 35 s on one NVIDIA H100 GPU
Our DFT code, r²SCAN+rVV10+U with spin, a relaxation of the cell and the atoms: 20 atoms (Cm at rest), 10×6×2 k-points, 500 eV, 73 s on one NVIDIA H100 GPU
Our DFT code, r²SCAN+rVV10+U with spin, the forces and stress at rest: 20 atoms (Cm at rest), 10×6×2 k-points, 500 eV, 10 s on one NVIDIA H100 GPU
Our DFT code, r²SCAN+rVV10+U with spin, the forces of a displaced cell: 20 atoms (Cm at rest), 10×6×2 k-points, 500 eV, 10 s (median of 80 runs) on one NVIDIA H100 GPU
Our DFT code, r²SCAN+rVV10+U with spin, the forces of a frozen mode: 20 atoms (Cm at rest), 10×6×2 k-points, 500 eV, 10 s (median of 4 runs) on one NVIDIA H100 GPU
Our DFT code, r²SCAN+rVV10+U with spin, the forces of a frozen mode: 20 atoms (Cm at rest), 15×9×3 k-points, 500 eV, 25 s (median of 4 runs) on one NVIDIA H100 GPU
Our DFT code, r²SCAN+rVV10+U with spin, the forces of a frozen mode: 20 atoms (Cm at rest), 10×6×2 k-points, 650 eV, 14 s (median of 4 runs) on one NVIDIA H100 GPU
